# Carrier masses: Ta3Al5Te12N2, polymorph S3

The nominal charges in Ta3Al5Te12N2 are Ta +5, Al +3, Te -2 and N -3.

Band edges (VASP, r²SCAN without spin–orbit coupling; interpolated by BoltzTraP2)
| State | Share that it stands for at 300 K | k-points | Valence top (eV) | Conduction bottom (eV) | Gap (eV) | Fit's miss at held-out points (meV) |
| --- | --- | --- | --- | --- | --- | --- |
| S3 | 1.00 | 90 | 4.713 | 4.822 | 0.109 | 1.7 |

Effective masses at 300 K and a net doping of 10¹⁷ per cm³, in mₑ (BoltzTraP2; the conductivity mass is the harmonic mean of three perpendicular axes; k and [u v w], a lattice direction within 8°, refer to the cell that was run, which may be oblique and unlike the conventional one, and directions in round brackets are Cartesian in its frame; ± is the largest change with a tenth of the k-points left out)
| State | Carriers | Edge's character in the run that relaxed the cell | Edge at k | Valleys there, with spin | Band's width (eV) | Conductivity mass | Lightest | Heaviest | Density-of-states mass |
| --- | --- | --- | --- | --- | --- | --- | --- | --- | --- |
| S3 | holes | Te p 78%, Ta d 15% | (0.5, 0.5, 0) | 2 | 0.09 | 15.0 ± 0.4 | 10 along (−0.24, 0.97, −0.04) | 26 along (−0.08, 0.02, 1.00) | 7.0 |
| S3 | electrons | Ta d 55%, Te p 36% | (0, 0, 0) | 2 | 0.36 | 1.58 ± 0.01 | 0.62 along [1 0 0] | over 30 along [0 0 1] | 2.1 |

The undoped crystal, with the gap for atoms at rest widened by 0.19 eV, as the dielectric-dependent hybrid of r²SCAN widens it
| State | T (K) | Gap (eV) | N_c (per cm³) | N_v (per cm³) | Carriers of each kind (per cm³) |
| --- | --- | --- | --- | --- | --- |
| S3 | 300 | 0.30 | 7.5×10¹⁹ | 4.7×10²⁰ | 5.8×10¹⁷ |
| S3 | 600 | 0.30 | 1.7×10²⁰ | 8.3×10²⁰ | 2.1×10¹⁹ |
| S3 | 900 | 0.30 | 2.6×10²⁰ | 1.1×10²¹ | 7.7×10¹⁹ |

No mobility from the Boltzmann equation
For holes and electrons: The least direct gap is under 0.5 eV in the r²SCAN+rVV10 run that relaxed the cell, so the lightest mass is probably too small.

Wall time and hardware
VASP, r²SCAN, the density and the bands at 90 k-points, with their fit; 44 atoms; 5558 s on 16 CPUs (AMD EPYC)
BoltzTraP2, four fits of the bands with their transport sums; 44 atoms; 9 s on 4 CPUs (AMD EPYC)
BoltzTraP2, one fit with the sums for the Hall factor; 44 atoms; 3 s on 16 CPUs (Intel Xeon)
